# Fermi surface and conduction: Sc2Ti3Si3H30, polymorph S147

The nominal charges in Sc2Ti3Si3H30 are Sc +3, Ti +4, Si +4 and H -1.

The Fermi surface of state S147, which stands for 100% of the polymorph at 300 K (VASP, r²SCAN without spin polarisation or U; no spin–orbit coupling; BoltzTraP2; directions are Cartesian; ± is the change on a mesh twice as coarse)
| Quantity at 300 K | Value |
| --- | --- |
| Bands that are partly filled | 3 |
| The widest one's width (eV) | 1.81 |
| States per eV and atom | 0.086 ± 0.018 |
| Mean σ/τ (10¹⁹ S/(m s)) | 3.9 ± 0.4 |
| Unscreened plasma energy along (0.00, 0.00, 1.00) (eV) | under 0.01 |
| Unscreened plasma energy along (0.00, 1.00, 0.00) (eV) | 1.00 ± 0.16 |
| Unscreened plasma energy along (1.00, 0.00, 0.00) (eV) | 2.16 ± 0.06 |
| Root mean square speed (10⁶ m/s) | 0.31 |
| Resistivity times free path, for grains side by side (10⁻¹⁶ Ω m²) | 89.1 ± 1.4 |
| Seebeck coefficient with one time between collisions (μV/K) | +4 ± 6 |

Conditions
The crystal conducts over twenty times worse along (0.00, 0.00, 1.00) than across it, so band transport hardly applies that way.

Wall time and hardware
VASP, r²SCAN, the density and the bands on the dense mesh, with their sums; 38 atoms; 4442 s on 16 CPUs (AMD EPYC)
